# A pull to the peak of the stress for W: LuGa2W3

Its self-consistent runs, the preliminary ones and those for corrections included. Energies and band edges depend on the cutoff and k-points, and different programs and functionals share no zero
| Program | Functional | Cutoff (eV) | Cell | Å³/atom | k-points | Energy (eV) | Pressure (GPa) | Largest force (eV/Å) |
| --- | --- | --- | --- | --- | --- | --- | --- | --- |
| Our DFT code | r2scan+rvv10 | 500 | W1 | 15.787 | 195 | −10394.51871 | −0.001 | 0.0000 |
| Our DFT code | r2scan+rvv10 | 500 | W1 | 15.795 | 413 | −10394.52668 | 0.002 | 0.0000 |
| Our DFT code | r2scan+rvv10 | 500 | W1 | 15.863 | 1765 | −10394.52318 | −1.424 | 0.0000 |
| Our DFT code | r2scan+rvv10 | 500 | W1 | 16.089 | 1765 | −10394.51951 | −5.849 | 0.0000 |
| Our DFT code | r2scan+rvv10 | 500 | W1 | 15.867 | 1765 | −10394.52318 | −1.492 | 0.0000 |
| Our DFT code | r2scan+rvv10 | 500 | W1 | 16.074 | 1765 | −10394.49251 | −5.146 | 0.0000 |
| Our DFT code | r2scan+rvv10 | 500 | W1 | 16.085 | 1765 | −10394.49252 | −5.359 | 0.0000 |
| Our DFT code | r2scan+rvv10 | 500 | W1 | 16.357 | 1765 | −10394.40834 | −9.286 | 0.0000 |
| Our DFT code | r2scan+rvv10 | 500 | W1 | 16.341 | 1765 | −10394.40836 | −9.002 | 0.0000 |
| Our DFT code | r2scan+rvv10 | 500 | W1 | 16.574 | 1765 | −10394.29618 | −11.599 | 0.0000 |
| Our DFT code | r2scan+rvv10 | 500 | W1 | 16.520 | 1765 | −10394.29639 | −10.654 | 0.0000 |
| Our DFT code | r2scan+rvv10 | 500 | W1 | 16.674 | 1765 | −10394.17833 | −11.776 | 0.0000 |
| Our DFT code | r2scan+rvv10 | 500 | W1 | 16.628 | 1765 | −10394.17845 | −11.003 | 0.0000 |
| Our DFT code | r2scan+rvv10 | 500 | W1 | 16.710 | 1765 | −10394.06497 | −11.279 | 0.0000 |
| Our DFT code | r2scan+rvv10 | 500 | W1 | 16.636 | 1765 | −10394.06528 | −10.069 | 0.0000 |
| Our DFT code | r2scan+rvv10 | 500 | W1 | 16.577 | 1765 | −10394.23770 | −10.886 | 0.0000 |
| Our DFT code | r2scan+rvv10 | 500 | W1 | 16.636 | 1765 | −10394.12006 | −10.504 | 0.0000 |
| Our DFT code | r2scan+rvv10 | 500 | W1 | 16.650 | 1765 | −10394.12007 | −10.743 | 0.0000 |
